# Band alignment by G₀W₀ for SrSnB8O14: Sr2SnB12O21

Its self-consistent runs, the preliminary ones and those for corrections included. Energies and band edges depend on the cutoff and k-points, and different programs and functionals share no zero. A gap that is reported also takes in k-points off these meshes
| Program | Functional | Cutoff (eV) | Cell | Å³/atom | k-points | Energy (eV) | Band edges on its mesh (eV) | Pressure (GPa) | Largest force (eV/Å) |
| --- | --- | --- | --- | --- | --- | --- | --- | --- | --- |
| Our DFT code | r2scan+rvv10 | 500 | Sr2Sn2B16O28 | 8.386 | 12 | −37648.85449 | 8.3156 13.5365 | −0.155 | 0.0790 |
| Our DFT code | r2scan+rvv10 | 500 | Sr2Sn2B16O28 | 8.386 | 28 | −37648.85444 | 8.3198 13.5365 | −0.155 | 0.0790 |
| Our DFT code | r2scan+rvv10 | 500 | Sr2Sn2B16O28 | 8.386 | 12 | −37648.85449 | 8.3156 13.5365 |  |  |
| Our DFT code | r2scan+rvv10 | 500 | Sr4Sn4O56B32 | 13.886 | 8 | −75287.55868 | 2.9757 5.4193 | −1.905 | 8.7063 |
| Our DFT code | r2scan+rvv10 | 500 | Sr2Sn2B16O28 | 8.386 | 12 | −37648.85448 | 8.3156 13.5365 | −0.155 | 0.0790 |
| Our DFT code | r2scan+rvv10 | 500 | Sr2Sn2O28B16 | 19.385 | 6 | −37643.17098 | 0.0871 3.7840 | −0.352 | 0.5344 |
| Our DFT code | r2scan+rvv10 | 500 | Sr2Sn2O28B16 | 19.385 | 8 | −37643.17098 | 0.0871 3.7841 | −0.352 | 0.5344 |
| Our DFT code | r2scan+rvv10 | 500 | O28B16Sr2Sn2 | 20.881 | 6 | −37641.65074 | −0.1594 4.1783 | 0.187 | 0.0052 |
| Our DFT code | r2scan+rvv10 | 500 | O28B16Sr2Sn2 | 20.881 | 6 | −37641.64496 | −0.1682 4.1787 | 0.188 | 0.0051 |
| Our DFT code | r2scan+rvv10 | 500 | Sr4Sn4O56B32 | 13.886 | 6 | −75292.05036 | 2.6181 6.2684 | −0.300 | 0.6714 |
| Our DFT code | r2scan+rvv10 | 500 | Sr4Sn4O56B32 | 13.886 | 8 | −75292.05026 | 2.6012 6.2683 | −0.299 | 0.6714 |
| Our DFT code | r2scan+rvv10 | 500 | Sr2Sn2B16O28 | 8.386 | 9 | −37648.85430 | 8.3432 13.5365 | −0.155 | 0.0790 |
| VASP | r2scan+rvv10 | 600 | Sr2Sn2B16O28 | 8.386 | 12 | −492.83589 |  | 0.012 | 0.0300 |

Further known sources of error: the limited number of empty bands.
